# Phonons of S7 in DFT: PtPb3Cl10

Calculated with VASP (r²SCAN+rVV10) and phonopy.

## The displacements

| Run | Atom | Displacement (Å) | Energy above the undisplaced cell (meV) | Restoring force over displacement (eV/Å²) | Electronic steps |
| --- | --- | --- | --- | --- | --- |
| 1 | Cl 1 | 0.0200 −0.0000 −0.0000 | 1.59 | 8.745 | 11 |
| 2 | Cl 1 | −0.0037 0.0196 0.0000 | 1.61 | 7.099 | 11 |
| 3 | Cl 1 | −0.0058 −0.0064 0.0181 | 0.66 | 3.855 | 11 |
| 4 | Cl 2 | 0.0200 −0.0000 −0.0000 | 0.79 | 3.807 | 11 |
| 5 | Cl 2 | −0.0037 0.0196 0.0000 | 1.29 | 5.887 | 14 |
| 6 | Cl 2 | −0.0058 −0.0064 0.0181 | 2.56 | 13.587 | 11 |
| 7 | Cl 3 | 0.0200 −0.0000 −0.0000 | 0.64 | 2.800 | 10 |
| 8 | Cl 3 | −0.0037 0.0196 0.0000 | 0.38 | 3.004 | 10 |
| 9 | Cl 3 | −0.0058 −0.0064 0.0181 | 0.66 | 2.055 | 11 |
| 10 | Cl 4 | 0.0200 −0.0000 −0.0000 | 0.57 | 2.657 | 10 |
| 11 | Cl 4 | −0.0037 0.0196 0.0000 | 0.62 | 3.383 | 10 |
| 12 | Cl 4 | −0.0058 −0.0064 0.0181 | 0.89 | 2.995 | 10 |
| 13 | Cl 5 | 0.0200 −0.0000 −0.0000 | 0.46 | 2.334 | 11 |
| 14 | Cl 5 | −0.0037 0.0196 0.0000 | 0.59 | 2.864 | 11 |
| 15 | Cl 5 | −0.0058 −0.0064 0.0181 | 1.04 | 4.858 | 10 |
| 16 | Cl 7 | 0.0200 −0.0000 −0.0000 | 0.50 | 2.829 | 14 |
| 17 | Cl 7 | −0.0037 0.0196 0.0000 | 0.57 | 2.594 | 11 |
| 18 | Cl 7 | −0.0058 −0.0064 0.0181 | 0.11 | 1.611 | 10 |
| 19 | Cl 9 | 0.0200 −0.0000 −0.0000 | 1.10 | 4.575 | 11 |
| 20 | Cl 9 | −0.0037 0.0196 0.0000 | 1.18 | 5.391 | 11 |
| 21 | Cl 9 | −0.0058 −0.0064 0.0181 | 0.72 | 3.291 | 11 |
| 22 | Cl 10 | 0.0200 −0.0000 −0.0000 | 2.25 | 10.081 | 11 |
| 23 | Cl 10 | −0.0037 0.0196 0.0000 | 1.60 | 9.010 | 10 |
| 24 | Cl 10 | −0.0058 −0.0064 0.0181 | 0.68 | 3.363 | 10 |
| 25 | Cl 12 | 0.0200 −0.0000 −0.0000 | 0.63 | 3.391 | 14 |
| 26 | Cl 12 | −0.0037 0.0196 0.0000 | 0.85 | 4.096 | 10 |
| 27 | Cl 12 | −0.0058 −0.0064 0.0181 | 2.48 | 12.853 | 10 |
| 28 | Cl 14 | 0.0200 −0.0000 −0.0000 | 1.36 | 6.397 | 10 |
| 29 | Cl 14 | −0.0037 0.0196 0.0000 | 1.38 | 6.086 | 10 |
| 30 | Cl 14 | −0.0058 −0.0064 0.0181 | 0.58 | 3.236 | 11 |
| 31 | Pt 21 | 0.0200 −0.0000 −0.0000 | 5.08 | 25.455 | 14 |
| 32 | Pt 21 | −0.0037 0.0196 0.0000 | 5.43 | 27.842 | 11 |
| 33 | Pt 21 | −0.0058 −0.0064 0.0181 | 5.54 | 27.619 | 10 |
| 34 | Pb 23 | 0.0200 −0.0000 −0.0000 | 0.81 | 3.588 | 11 |
| 35 | Pb 23 | −0.0037 0.0196 0.0000 | 0.52 | 2.648 | 14 |
| 36 | Pb 23 | −0.0058 −0.0064 0.0181 | 1.15 | 5.062 | 10 |
| 37 | Pb 25 | 0.0200 −0.0000 −0.0000 | 0.42 | 1.696 | 10 |
| 38 | Pb 25 | −0.0037 0.0196 0.0000 | 0.90 | 4.134 | 10 |
| 39 | Pb 25 | −0.0058 −0.0064 0.0181 | 0.54 | 2.481 | 11 |
| 40 | Pb 27 | 0.0200 −0.0000 −0.0000 | 0.36 | 2.513 | 11 |
| 41 | Pb 27 | −0.0037 0.0196 0.0000 | 0.25 | 2.983 | 10 |
| 42 | Pb 27 | −0.0058 −0.0064 0.0181 | 0.71 | 2.976 | 11 |
| 43 | Cl 1 | −0.0200 0.0000 0.0000 | 1.82 | 8.311 | 10 |
| 44 | Cl 1 | 0.0037 −0.0196 −0.0000 | 1.30 | 7.477 | 10 |
| 45 | Cl 1 | 0.0058 0.0064 −0.0181 | 0.90 | 3.918 | 10 |
| 46 | Cl 2 | −0.0200 0.0000 0.0000 | 0.72 | 3.767 | 10 |
| 47 | Cl 2 | 0.0037 −0.0196 −0.0000 | 1.03 | 5.684 | 10 |
| 48 | Cl 2 | 0.0058 0.0064 −0.0181 | 2.65 | 12.538 | 11 |
| 49 | Cl 3 | −0.0200 0.0000 0.0000 | 0.48 | 2.794 | 10 |
| 50 | Cl 3 | 0.0037 −0.0196 −0.0000 | 0.83 | 3.067 | 10 |
| 51 | Cl 3 | 0.0058 0.0064 −0.0181 | 0.16 | 2.035 | 10 |
| 52 | Cl 4 | −0.0200 0.0000 0.0000 | 0.50 | 2.697 | 11 |
| 53 | Cl 4 | 0.0037 −0.0196 −0.0000 | 0.70 | 3.246 | 10 |
| 54 | Cl 4 | 0.0058 0.0064 −0.0181 | 0.30 | 2.962 | 10 |
| 55 | Cl 5 | −0.0200 0.0000 0.0000 | 0.49 | 2.434 | 11 |
| 56 | Cl 5 | 0.0037 −0.0196 −0.0000 | 0.57 | 2.957 | 10 |
| 57 | Cl 5 | 0.0058 0.0064 −0.0181 | 0.97 | 5.107 | 14 |
| 58 | Cl 7 | −0.0200 0.0000 0.0000 | 0.64 | 2.883 | 10 |
| 59 | Cl 7 | 0.0037 −0.0196 −0.0000 | 0.47 | 2.628 | 10 |
| 60 | Cl 7 | 0.0058 0.0064 −0.0181 | 0.55 | 1.667 | 14 |
| 61 | Cl 9 | −0.0200 0.0000 0.0000 | 0.76 | 4.743 | 10 |
| 62 | Cl 9 | 0.0037 −0.0196 −0.0000 | 1.00 | 5.510 | 10 |
| 63 | Cl 9 | 0.0058 0.0064 −0.0181 | 0.59 | 3.311 | 11 |
| 64 | Cl 10 | −0.0200 0.0000 0.0000 | 1.89 | 10.627 | 10 |
| 65 | Cl 10 | 0.0037 −0.0196 −0.0000 | 1.91 | 8.489 | 10 |
| 66 | Cl 10 | 0.0058 0.0064 −0.0181 | 0.65 | 3.273 | 10 |
| 67 | Cl 12 | −0.0200 0.0000 0.0000 | 0.73 | 3.365 | 11 |
| 68 | Cl 12 | 0.0037 −0.0196 −0.0000 | 0.79 | 4.101 | 14 |
| 69 | Cl 12 | 0.0058 0.0064 −0.0181 | 2.46 | 11.823 | 11 |
| 70 | Cl 14 | −0.0200 0.0000 0.0000 | 1.25 | 6.632 | 11 |
| 71 | Cl 14 | 0.0037 −0.0196 −0.0000 | 1.08 | 6.252 | 11 |
| 72 | Cl 14 | 0.0058 0.0064 −0.0181 | 0.70 | 3.191 | 10 |
| 73 | Pt 21 | −0.0200 0.0000 0.0000 | 5.11 | 25.501 | 10 |
| 74 | Pt 21 | 0.0037 −0.0196 −0.0000 | 5.65 | 27.624 | 11 |
| 75 | Pt 21 | 0.0058 0.0064 −0.0181 | 5.51 | 27.659 | 10 |
| 76 | Pb 23 | −0.0200 0.0000 0.0000 | 0.60 | 3.471 | 11 |
| 77 | Pb 23 | 0.0037 −0.0196 −0.0000 | 0.54 | 2.697 | 11 |
| 78 | Pb 23 | 0.0058 0.0064 −0.0181 | 0.95 | 5.404 | 11 |
| 79 | Pb 25 | −0.0200 0.0000 0.0000 | 0.27 | 1.762 | 11 |
| 80 | Pb 25 | 0.0037 −0.0196 −0.0000 | 0.67 | 3.794 | 11 |
| 81 | Pb 25 | 0.0058 0.0064 −0.0181 | 0.42 | 2.373 | 14 |
| 82 | Pb 27 | −0.0200 0.0000 0.0000 | 0.62 | 2.414 | 11 |
| 83 | Pb 27 | 0.0037 −0.0196 −0.0000 | 0.98 | 3.169 | 10 |
| 84 | Pb 27 | 0.0058 0.0064 −0.0181 | 0.49 | 3.023 | 10 |

## The run that the report quotes

```
DAV:   5    -0.582755685737E+03   -0.15129E-02   -0.83894E-03  3496   0.515E-01    0.358E-01
DAV:   6    -0.582755087072E+03    0.59866E-03   -0.12607E-03  3928   0.254E-01    0.165E-01
DAV:   7    -0.582755141484E+03   -0.54412E-04   -0.39089E-04  4048   0.698E-02    0.197E-01
DAV:   8    -0.582755175470E+03   -0.33986E-04   -0.10220E-04  3600   0.353E-02    0.794E-02
DAV:   9    -0.582755156572E+03    0.18897E-04   -0.34511E-05  3608   0.322E-02    0.593E-02
DAV:  10    -0.582755153314E+03    0.32587E-05   -0.11334E-05  2744   0.102E-02    0.409E-02
DAV:  11    -0.582755153020E+03    0.29320E-06   -0.17565E-06  1768   0.637E-03
   1 F= -.58275515E+03 E0= -.58275515E+03  d E =-.228479E-26
```

```
  FREE ENERGIE OF THE ION-ELECTRON SYSTEM (eV)
  ---------------------------------------------------
  free  energy   TOTEN  =      -582.75515302 eV

  energy  without entropy=     -582.75515302  energy(sigma->0) =     -582.75515302
 POSITION                                       TOTAL-FORCE (eV/Angst)
 -----------------------------------------------------------------------------------
      2.68989      5.60943      2.93448         0.006363     -0.007333      0.006047
      0.66024      2.59179      3.78778         0.004718      0.052743     -0.034175
      0.61494     -2.63841      7.46414        -0.004087      0.008569     -0.010859
     -0.49800      5.20680      1.78875        -0.001776      0.003891     -0.013978
     -0.48501      1.47916      0.79344         0.000860     -0.000899      0.000246
      5.05031      0.62532      6.95273         0.005562     -0.001999      0.018340
      2.20146     -0.62863      2.50455         0.003759     -0.004877      0.008324
      3.93736      8.47052      1.27734         0.003355     -0.012977      0.009237
      5.78133      5.76598      4.10397        -0.008246     -0.007146     -0.008913
      6.30439      2.68505      2.82962        -0.010102      0.008528     -0.000595
      3.89206      3.24033      4.95370         0.003587      0.009165     -0.003410
      5.16450      5.04607      0.86666         0.003467     -0.001866      0.003996
     -1.22903      0.06614      4.63751         0.031166      0.083851      0.039815
      1.20818      3.34303      6.89609         0.035230      0.097988      0.041766
     -0.61220      0.78605      7.87482         0.004571      0.064013     -0.043763
      1.86242      0.22269      5.80700        -0.079846      0.100149     -0.011586
      2.35085      6.46075      6.23693        -0.003542      0.000064     -0.013109
      3.34413      2.48909      1.84539         0.000778      0.008967      0.001019
     -1.75209      3.14707      5.91186        -0.095819      0.110884      0.005729
      5.03731      4.35296      7.94804         0.001239     -0.001697     -0.000349
      0.01881      1.69372      5.82029         0.104041     -0.541226      0.007385
      4.52976      4.15805      2.92122        -0.002098     -0.003545     -0.001853
      6.81541      7.57445      1.71781        -0.006897      0.002505     -0.001122
     -2.26311     -1.74234      7.02367         0.008881      0.010700      0.001244
      4.41619      0.60907      4.22704        -0.008128     -0.015596      0.002549
      0.13611      5.22305      4.51444         0.008008      0.029122     -0.007305
      3.01137     -1.11588      8.49892         0.004993      0.024409     -0.005574
      1.54093      6.94799      0.24256        -0.010038     -0.016387      0.010893
 -----------------------------------------------------------------------------------
    total drift:                               -0.000006      0.000124     -0.000107
```

## Frequencies at the wave vectors that the supercell holds, in THz

Further known sources of error: the phonons' missing dipole–dipole term.
